# A search for the first reaction for S10: K4TaNbVSbO12

Its self-consistent runs, the preliminary ones and those for corrections included. Energies and band edges depend on the cutoff and k-points, and different programs and functionals share no zero
| Program | Functional | Cutoff (eV) | Cell | Å³/atom | k-points | Energy (eV) | Pressure (GPa) | Largest force (eV/Å) |
| --- | --- | --- | --- | --- | --- | --- | --- | --- |
| VASP | r2scan+rvv10 (spin) | 500 | K1Nb1O3 | 13.095 | 16 | −65.56003 |  | 0.2388 |
| VASP | r2scan+rvv10 | 600 | K1Nb1O3 | 12.877 | 12 | −65.57891 | 0.092 | 0.0191 |
| VASP | r2scan+rvv10 | 600 | K1Nb1O3 | 12.877 | 58 | −65.58123 | 0.086 | 0.0523 |
| VASP | r2scan+rvv10 (spin) | 500 | K12Sb12O36 | 14.912 | 4 | −719.39823 |  | 0.0498 |
| VASP | r2scan+rvv10 | 600 | K12Sb12O36 | 14.711 | 2 | −719.47363 | 0.028 | 0.0073 |
| VASP | r2scan+rvv10 | 600 | K12Sb12O36 | 14.711 | 6 | −719.48743 | −0.072 | 0.0044 |
| VASP | r2scan+rvv10 (spin) | 500 | K1Ta1O3 | 12.738 | 10 | −91.10489 |  | 0.0000 |
| VASP | r2scan+rvv10 | 600 | K1Ta1O3 | 12.627 | 8 | −91.10720 | 0.061 | 0.0000 |
| VASP | r2scan+rvv10 | 600 | K1Ta1O3 | 12.627 | 28 | −91.11709 | 0.030 | 0.0000 |
| VASP | r2scan+rvv10 (spin) | 500 | K4V4O12 | 15.663 | 8 | −216.45927 |  | 0.6091 |
| VASP | r2scan+rvv10 | 600 | K4V4O12 | 15.178 | 6 | −216.59901 | −0.028 | 0.0071 |
| VASP | r2scan+rvv10 | 600 | K4V4O12 | 15.178 | 22 | −216.59819 | −0.026 | 0.0101 |
| VASP | r2scan+rvv10 | 600 | C1O2 | 650.000 | 1 | −25.19194 | −0.000 | 0.0065 |
| VASP | r2scan+rvv10 | 600 | C1O2 | 650.000 | 1 | −25.19194 | −0.000 | 0.0066 |
| VASP | r2scan+rvv10 (spin) | 500 | C4O8 | 17.268 | 4 | −101.83379 |  | 0.3835 |
| VASP | r2scan+rvv10 | 600 | C4O8 | 13.412 | 4 | −102.13508 | −0.073 | 0.0234 |
| VASP | r2scan+rvv10 | 600 | C4O8 | 13.446 | 4 | −102.13466 | −0.009 | 0.0006 |
| VASP | r2scan+rvv10 | 600 | C4O8 | 13.446 | 15 | −102.13500 | −0.185 | 0.0004 |
| VASP | r2scan+rvv10 (spin) | 500 | C4O8 | 14.733 | 6 | −102.00402 |  | 0.3249 |
| VASP | r2scan+rvv10 | 600 | C4O8 | 13.441 | 4 | −102.13432 | −0.039 | 0.0099 |
| VASP | r2scan+rvv10 | 600 | C4O8 | 13.441 | 15 | −102.13514 | −0.208 | 0.0097 |
| VASP | r2scan+rvv10 (spin) | 500 | C2O4 | 14.759 | 18 | −50.96311 |  | 0.3321 |
| VASP | r2scan+rvv10 | 600 | C2O4 | 13.429 | 15 | −51.01568 | −0.078 | 0.0307 |
| VASP | r2scan+rvv10 | 600 | C2O4 | 13.429 | 60 | −51.01582 | −0.233 | 0.0301 |
| VASP | r2scan+rvv10 (spin) | 500 | K4O10C4 | 13.971 | 10 | −162.16899 |  | 0.1249 |
| VASP | r2scan+rvv10 | 600 | K4O10C4 | 13.532 | 8 | −162.25308 | 0.024 | 0.0182 |
| VASP | r2scan+rvv10 | 600 | K4O10C4 | 13.532 | 30 | −162.25296 | −0.071 | 0.0178 |
| VASP | r2scan+rvv10 (spin) | 500 | K2Sb10O26 | 13.187 | 7 | −481.03727 |  | 0.1120 |
| VASP | r2scan+rvv10 | 600 | K2Sb10O26 | 13.044 | 5 | −481.06713 | 0.112 | 0.0363 |
| VASP | r2scan+rvv10 | 600 | K2Sb10O26 | 13.044 | 22 | −481.07715 | 0.099 | 0.0221 |
| VASP | r2scan+rvv10 (spin) | 500 | K4Ta8O22 | 12.392 | 4 | −669.77769 |  | 0.0743 |
| VASP | r2scan+rvv10 | 600 | K4Ta8O22 | 12.300 | 4 | −669.82407 | 0.037 | 0.0143 |
| VASP | r2scan+rvv10 | 600 | K4Ta8O22 | 12.300 | 10 | −669.82585 | 0.022 | 0.0150 |
| VASP | r2scan+rvv10 (spin) | 500 | K2Ta1Nb1O6 | 12.782 | 12 | −156.63288 |  | 0.0736 |
| VASP | r2scan+rvv10 | 600 | K2Ta1Nb1O6 | 12.655 | 9 | −156.63969 | 0.014 | 0.0073 |
| VASP | r2scan+rvv10 | 600 | K2Ta1Nb1O6 | 12.655 | 30 | −156.66327 | 0.000 | 0.0042 |
| VASP | r2scan+rvv10 (spin) | 500 | K4V8Sb4O32 | 15.040 | 5 | −553.97252 |  | 0.7573 |
| VASP | r2scan+rvv10 | 600 | K4V8Sb4O32 | 14.225 | 4 | −554.57532 | −0.008 | 0.0132 |
| VASP | r2scan+rvv10 | 600 | K4V8Sb4O32 | 14.225 | 12 | −554.57404 | −0.035 | 0.0127 |
| VASP | r2scan+rvv10 (spin) | 500 | K4Nb20O52 | 13.663 | 4 | −1072.39743 |  | 0.2212 |
| VASP | r2scan+rvv10 | 600 | K4Nb20O52 | 13.397 | 3 | −1072.79423 | 0.070 | 0.0166 |
| VASP | r2scan+rvv10 | 600 | K4Nb20O52 | 13.397 | 12 | −1072.79999 | 0.086 | 0.0143 |
| VASP | r2scan+rvv10 (spin) | 500 | K4Sb8O22 | 15.630 | 6 | −419.91354 |  | 0.0798 |
| VASP | r2scan+rvv10 | 600 | K4Sb8O22 | 15.425 | 4 | −419.94570 | 0.061 | 0.0117 |
| VASP | r2scan+rvv10 | 600 | K4Sb8O22 | 15.425 | 17 | −419.94806 | 0.053 | 0.0133 |
| VASP | r2scan+rvv10 (spin) | 500 | K3V5O14 | 14.844 | 8 | −240.78614 |  | 0.8259 |
| VASP | r2scan+rvv10 | 600 | K3V5O14 | 14.301 | 6 | −240.95702 | −0.049 | 0.0114 |
| VASP | r2scan+rvv10 | 600 | K3V5O14 | 14.301 | 16 | −240.95820 | −0.032 | 0.0108 |
| VASP | r2scan+rvv10 (spin) | 500 | K4Ta3Nb1O12 | 12.767 | 5 | −338.87024 |  | 0.0249 |
| VASP | r2scan+rvv10 | 600 | K4Ta3Nb1O12 | 12.642 | 4 | −338.79997 | 0.046 | 0.0093 |
| VASP | r2scan+rvv10 | 600 | K4Ta3Nb1O12 | 12.642 | 16 | −338.89680 | 0.005 | 0.0047 |
